# Phonons of Co3O4 in DFT: Co12PbO19

Calculated with VASP (r²SCAN+rVV10) and phonopy.

## The displacements

| Run | Atom | Displacement (Å) | Energy above the undisplaced cell (meV) | Restoring force over displacement (eV/Å²) | Electronic steps |
| --- | --- | --- | --- | --- | --- |
| 1 | O 1 | 0.0082 0.0082 0.0163 | 5.18 | 22.032 | 29 |
| 2 | O 1 | −0.0082 0.0163 −0.0082 | 3.89 | 14.741 | 23 |
| 3 | O 1 | −0.0163 −0.0082 0.0082 | 4.24 | 17.093 | 28 |
| 4 | O 15 | 0.0082 0.0082 0.0163 | 4.11 | 16.467 | 29 |
| 5 | Co 57 | 0.0082 0.0082 0.0163 | 6.81 | 30.278 | 29 |
| 6 | Co 64 | 0.0082 0.0082 0.0163 | 6.69 | 28.380 | 23 |
| 7 | Co 64 | −0.0082 0.0163 −0.0082 | 6.79 | 30.279 | 27 |
| 8 | Co 64 | −0.0163 −0.0082 0.0082 | 7.93 | 35.291 | 28 |
| 9 | Co 85 | 0.0082 0.0082 0.0163 | 3.62 | 13.855 | 28 |
| 10 | O 1 | −0.0082 −0.0082 −0.0163 | 5.27 | 21.991 | 27 |
| 11 | O 1 | 0.0082 −0.0163 0.0082 | 3.88 | 15.364 | 29 |
| 12 | O 1 | 0.0163 0.0082 −0.0082 | 4.14 | 16.464 | 28 |
| 13 | O 15 | −0.0082 −0.0082 −0.0163 | 4.28 | 17.078 | 29 |
| 14 | Co 85 | −0.0082 −0.0082 −0.0163 | 3.45 | 13.236 | 40 |
| 15 | Co 57 | −0.0082 −0.0082 −0.0163 | 6.85 | 29.981 | 31 |
| 16 | Co 64 | −0.0082 −0.0082 −0.0163 | 6.56 | 28.864 | 28 |
| 17 | Co 64 | 0.0082 −0.0163 0.0082 | 6.90 | 29.919 | 23 |
| 18 | Co 64 | 0.0163 0.0082 −0.0082 | 7.90 | 35.653 | 29 |

## The run that the report quotes

```
DAV:  23    -0.104579808834E+04   -0.11069E-04   -0.34214E-05 24416   0.718E-02    0.192E-02
DAV:  24    -0.104579810271E+04   -0.14373E-04   -0.11006E-05 15000   0.556E-02    0.146E-02
DAV:  25    -0.104579813204E+04   -0.29326E-04   -0.19146E-05 16032   0.507E-02    0.120E-02
DAV:  26    -0.104579815698E+04   -0.24946E-04   -0.16548E-05 16360   0.686E-02    0.811E-03
DAV:  27    -0.104579816226E+04   -0.52731E-05   -0.18171E-05 15600   0.462E-02    0.708E-03
DAV:  28    -0.104579815800E+04    0.42560E-05   -0.17912E-05 15248   0.358E-02    0.553E-03
DAV:  29    -0.104579815762E+04    0.38082E-06   -0.12558E-05 14440   0.409E-02
   1 F= -.10457982E+04 E0= -.10457982E+04  d E =-.673014E-64  mag=    42.0000
```

```
  FREE ENERGIE OF THE ION-ELECTRON SYSTEM (eV)
  ---------------------------------------------------
  free  energy   TOTEN  =     -1045.79815762 eV

  energy  without entropy=    -1045.79815762  energy(sigma->0) =    -1045.79815762
 POSITION                                       TOTAL-FORCE (eV/Angst)
 -----------------------------------------------------------------------------------
     -5.12364     -1.10945      2.90474         0.000934      0.000192      0.001884
     -5.12364      2.90474      6.91893         0.001719     -0.001573      0.003026
     -9.13783      2.90474      2.90474         0.002311     -0.002228     -0.003492
     -5.12364      6.91893      2.90474        -0.002225      0.000502      0.005315
     -1.10945      6.91893      6.91893         0.000295      0.001626      0.001338
     -1.10945      2.90474      2.90474        -0.002406      0.001669     -0.003289
     -1.10945     10.93312      2.90474         0.053933      0.031658     -0.054006
     -7.13074      7.13074      4.91183         0.125947      0.033332     -0.033582
     -7.13074     -0.89765      4.91183         0.004497     -0.001324      0.002210
      0.89764      7.13074      4.91183         0.004467     -0.004016      0.000733
     -7.13074      3.11655      0.89764         0.001969     -0.000221      0.000346
     -3.11655      3.11655      4.91183         0.000377     -0.001467      0.001421
      0.89764      3.11655      8.92602        -0.002520     -0.001447      0.005077
     -3.11655      7.13074      0.89764        -0.002197     -0.005136      0.001171
     -4.91184      0.89764      8.92602         0.051316      0.061020     -0.030154
     -0.89765      4.91183      0.89764        -0.000383      0.001211     -0.000184
     -0.89765      8.92602      4.91183        -0.001384      0.000241      0.003538
     -8.92603      4.91183      0.89764        -0.001427      0.004280      0.002972
     -4.91184      4.91183      4.91183        -0.006056      0.003952      0.001022
     -4.91184      0.89764      0.89764        -0.002572     -0.000023      0.002159
     -0.89765      0.89764      4.91183        -0.004178     -0.002570      0.002590
     -3.11655      0.89764      7.13074         0.000431     -0.000100      0.000942
     -7.13074      0.89764      3.11655         0.001345      0.000526     -0.000787
     -7.13074      4.91183      7.13074         0.001907      0.002116     -0.001793
     -7.13074      4.91183     -0.89765        -0.000118      0.000798      0.000602
     -3.11655      4.91183      3.11655         0.000337      0.001293     -0.000297
      0.89764      4.91183      7.13074         0.000224      0.002940      0.000399
     -3.11655      8.92602     -0.89765         0.000614      0.000063     -0.001592
     -5.12364      9.13784      5.12365        -0.001548     -0.005762     -0.000166
     -5.12364      1.10945      5.12365         0.001970     -0.003093      0.002080
     -5.12364      5.12365      9.13784         0.002737     -0.001599     -0.002160
     -5.12364      5.12365      1.10945        -0.000083     -0.002324     -0.000233
     -1.10945      5.12365      5.12365        -0.002909      0.002251     -0.001253
     -1.10945      1.10945      1.10945         0.001135      0.001642      0.000592
     -9.13783      5.12365      5.12365         0.054848      0.052715     -0.031934
     -2.90474      1.10945     10.93312        -0.001279     -0.002068     -0.000478
     -6.91893      1.10945      6.91893        -0.000140     -0.000456     -0.000576
     -2.90474      5.12365     -1.10945        -0.000499     -0.001990      0.000288
     -6.91893      5.12365      2.90474        -0.002116      0.000662      0.001325
     -2.90474      5.12365      6.91893        -0.002041     -0.002076      0.001008
     -2.90474      1.10945      2.90474        -0.002465     -0.001834      0.001707
     -2.90474      9.13784      2.90474        -0.001355     -0.002761      0.001922
     -4.91184     -0.89765      7.13074         0.051519      0.030795     -0.059711
     -8.92603     -0.89765      3.11655         0.000173     -0.004323     -0.004817
     -0.89765      7.13074      3.11655         0.000044     -0.003692      0.001425
     -4.91184      7.13074      7.13074        -0.004939     -0.000458     -0.004959
     -4.91184      3.11655      3.11655        -0.002506     -0.000559      0.000190
     -0.89765      3.11655      7.13074        -0.005086     -0.001574      0.003505
     -4.91184      7.13074     -0.89765        -0.001837     -0.001635      0.000833
     -2.90474      2.90474      9.13784        -0.004519     -0.003127     -0.000328
     -6.91893      2.90474      5.12365         0.002208     -0.002134     -0.000947
    -10.93312      2.90474      1.10945         0.002033      0.000702      0.000831
     -6.91893      6.91893      1.10945        -0.004536      0.000970      0.003777
     -2.90474      6.91893      5.12365        -0.002068      0.001476      0.000001
     -2.90474      2.90474      1.10945        -0.000933      0.001676     -0.001180
      1.10945      2.90474      5.12365         0.105496      0.033877     -0.033222
     -7.02483      7.02483      3.01064         0.046004     -0.004006     -0.042586
     -7.02483     -1.00355      3.01064        -0.000689     -0.000028      0.008282
     -7.02483      3.01064      7.02483        -0.001184      0.001419     -0.010323
     -3.01064      7.02483      7.02483         0.001711     -0.008719     -0.002199
     -3.01064      3.01064      3.01064         0.002890     -0.000377     -0.000880
      1.00355      3.01064      7.02483         0.037523      0.006014     -0.041553
     -3.01064      7.02483     -1.00355        -0.007759      0.002679     -0.001291
     -5.00141     -0.99538      9.02376        -0.555663     -0.319749      0.315566
     -1.00355      3.01064      1.00355        -0.010915      0.000580      0.001771
     -1.00355      7.02483      5.01774         0.000068      0.008966      0.001677
     -9.03193      3.01064      1.00355        -0.002829     -0.003210      0.012683
     -5.01774      3.01064      5.01774         0.007188     -0.003836      0.002087
     -1.00355      3.01064      9.03193         0.003687     -0.006315     -0.006559
     -5.01774      7.02483      1.00355         0.003592      0.003136     -0.003434
     -5.01774      1.00355      7.02483        -0.010191      0.025805     -0.016365
     -9.03193      1.00355      3.01064         0.002257      0.003100     -0.009541
     -1.00355      9.03193      3.01064        -0.014961      0.025853     -0.026159
     -9.03193      5.01774     -1.00355         0.009712      0.001498      0.000506
     -5.01774      5.01774      3.01064        -0.000759     -0.009157     -0.004786
     -1.00355      5.01774      7.02483         0.001832     -0.001419     -0.001760
     -1.00355      1.00355      3.01064         0.003425      0.009769      0.002545
     -3.01064      1.00355      9.03193         0.038176      0.052141      0.002245
     -7.02483      1.00355      5.01774        -0.001307      0.002648      0.000576
      1.00355      9.03193      5.01774        -0.002019     -0.006367     -0.000115
     -7.02483      5.01774      1.00355        -0.008263      0.002394     -0.001606
     -3.01064      5.01774      5.01774         0.008045      0.003148     -0.007732
     -3.01064      1.00355      1.00355        -0.001509     -0.003650      0.006650
     -3.01064      9.03193      1.00355         0.045490      0.040063      0.002608
     -6.02129     -2.00710      6.02129        -0.008306     -0.013703     -0.003108
      2.00710      6.02129      6.02129        -0.004487     -0.006464      0.007920
     -2.00710      6.02129      2.00710         0.001314      0.000564      0.007041
     -6.02129      6.02129      6.02129         0.005812     -0.010346      0.016614
     -6.02129      2.00710      2.00710         0.001632      0.007279     -0.001045
     -2.00710      2.00710      6.02129        -0.001364      0.001708     -0.005030
     -6.02129      6.02129     -2.00710         0.006424      0.000306     -0.007373
      0.00000      0.00000      0.00000        -0.005944     -0.012258     -0.001146
     -0.00000      4.01419      4.01419         0.007484     -0.020494      0.013914
     -4.01419      4.01419      0.00000         0.007871      0.001049      0.001610
     -8.02838      4.01419      4.01419        -0.010576      0.002827      0.013822
     -4.01419      4.01419      8.02838        -0.003769      0.007617      0.000695
     -4.01419      0.00000      4.01419         0.000731      0.003123     -0.010562
     -4.01419      8.02838      4.01419         0.001165      0.003802      0.001258
 -----------------------------------------------------------------------------------
    total drift:                               -0.004892     -0.001759      0.005954
```

## Frequencies at the wave vectors that the supercell holds, in THz

(0.143, −0.143, −0.429): 3.77 4.17 4.85 4.95 6.01 6.43 6.54 6.69 7.19 7.60 8.20 8.49 9.01 9.70 10.44 10.75 11.25 12.47 14.63 14.77 14.96 15.09 15.17 15.29 15.41 15.52 16.02 16.14 16.97 17.06 17.12 17.16 17.49 17.95 18.63 18.65 18.86 19.10 19.57 20.25 20.47 20.62
